# The filling of voids for S3: AlAsXeO5

Its self-consistent runs, the preliminary ones and those for corrections included. Energies and band edges depend on the cutoff and k-points, and different programs and functionals share no zero
| Program | Functional | Cutoff (eV) | Cell | Å³/atom | k-points | Energy (eV) | Pressure (GPa) | Largest force (eV/Å) |
| --- | --- | --- | --- | --- | --- | --- | --- | --- |
| VASP | r2scan+rvv10 (spin) | 500 | Al2As2Xe2O10H4 | 17.674 | 10 | −192.25770 |  | 0.7089 |
| VASP | r2scan+rvv10 | 600 | Al2As2Xe2O10H4 | 16.231 | 10 | −192.50633 | 0.015 | 0.0180 |
| VASP | r2scan+rvv10 | 600 | Al2As2Xe2O10H4 | 16.251 | 10 | −192.50710 | −0.003 | 0.0041 |
| VASP | r2scan+rvv10 | 600 | Al2As2Xe2O10H4 | 16.234 | 32 | −192.50709 | 0.023 | 0.0042 |
| VASP | r2scan+rvv10 (spin) | 500 | Xe4 | 72.610 | 8 | −93.58586 |  | 0.0000 |
| VASP | r2scan+rvv10 | 600 | Xe4 | 57.810 | 4 | −93.69033 | −0.002 | 0.0000 |
| VASP | r2scan+rvv10 | 600 | Xe4 | 57.743 | 8 | −93.69119 | −0.000 | 0.0000 |
| VASP | r2scan+rvv10 | 600 | Xe4 | 57.743 | 16 | −93.69341 | −0.006 | 0.0000 |
| VASP | r2scan+rvv10 (spin) | 500 | H24O12 | 7.553 | 6 | −189.25167 |  | 0.1471 |
| VASP | r2scan+rvv10 | 600 | H24O12 | 7.623 | 6 | −189.36404 | 0.038 | 0.0119 |
| VASP | r2scan+rvv10 | 600 | H24O12 | 7.623 | 16 | −189.36342 | −0.243 | 0.0127 |
| VASP | r2scan+rvv10 (spin) | 500 | Al1As1O4 | 8.993 | 24 | −57.46980 |  | 0.1347 |
| VASP | r2scan+rvv10 | 600 | Al1As1O4 | 8.895 | 16 | −57.47299 | 0.060 | 0.0092 |
| VASP | r2scan+rvv10 | 600 | Al1As1O4 | 8.895 | 72 | −57.47618 | 0.079 | 0.0066 |
| VASP | r2scan+rvv10 (spin) | 500 | Al3As3O12 | 13.864 | 7 | −171.60221 |  | 0.0363 |
| VASP | r2scan+rvv10 | 600 | Al3As3O12 | 13.292 | 7 | −171.64884 | −0.010 | 0.0197 |
| VASP | r2scan+rvv10 | 600 | Al3As3O12 | 13.292 | 17 | −171.64887 | 0.006 | 0.0193 |
| VASP | r2scan+rvv10 | 600 | Al2As2Xe2O10H4 | 16.234 | 18 | −192.50722 | −0.009 | 0.0070 |
